# A search for the first reaction for F3-1: Sr5Ti9Hg3PbO27

Its self-consistent runs, the preliminary ones and those for corrections included. Energies and band edges depend on the cutoff and k-points, and different programs and functionals share no zero
| Program | Functional | Cutoff (eV) | Cell | Å³/atom | k-points | Energy (eV) | Pressure (GPa) | Largest force (eV/Å) |
| --- | --- | --- | --- | --- | --- | --- | --- | --- |
| VASP | r2scan+rvv10 (spin) | 500 | Hg4O4 | 16.745 | 16 | −221.33204 |  | 0.0650 |
| VASP | r2scan+rvv10 | 600 | Hg4O4 | 16.084 | 10 | −221.40338 | 0.040 | 0.0021 |
| VASP | r2scan+rvv10 | 600 | Hg4O4 | 16.084 | 36 | −221.39152 | 0.082 | 0.0040 |
| VASP | r2scan+rvv10 (spin) | 500 | Ti4O8 | 10.222 | 16 | −146.40333 |  | 0.0331 |
| VASP | r2scan+rvv10 | 600 | Ti4O8 | 10.145 | 12 | −146.45188 | 0.024 | 0.0081 |
| VASP | r2scan+rvv10 | 600 | Ti4O8 | 10.145 | 39 | −146.45347 | 0.033 | 0.0082 |
| VASP | r2scan+rvv10 (spin) | 500 | Ti6Pb2O14 | 12.158 | 10 | −348.07839 |  | 0.0840 |
| VASP | r2scan+rvv10 | 600 | Ti6Pb2O14 | 12.046 | 6 | −348.16093 | 0.039 | 0.0186 |
| VASP | r2scan+rvv10 | 600 | Ti6Pb2O14 | 12.046 | 28 | −348.16298 | 0.028 | 0.0180 |
| VASP | r2scan+rvv10 (spin) | 500 | Sr2Ti2O6 | 11.924 | 12 | −138.81966 |  | 0.0113 |
| VASP | r2scan+rvv10 | 600 | Sr2Ti2O6 | 11.824 | 6 | −138.82497 | 0.016 | 0.0024 |
| VASP | r2scan+rvv10 | 600 | Sr2Ti2O6 | 11.824 | 27 | −138.84486 | −0.049 | 0.0079 |
| VASP | r2scan+rvv10 (spin) | 500 | Ti2O4 | 10.403 | 15 | −73.14892 |  | 0.0108 |
| VASP | r2scan+rvv10 | 600 | Ti2O4 | 10.331 | 12 | −73.17050 | 0.100 | 0.0048 |
| VASP | r2scan+rvv10 | 600 | Ti2O4 | 10.331 | 42 | −73.17343 | 0.074 | 0.0068 |
| VASP | r2scan+rvv10 | 600 | C1O2 | 650.000 | 1 | −25.19197 | −0.000 | 0.0070 |
| VASP | r2scan+rvv10 | 600 | C1O2 | 650.000 | 1 | −25.19196 | −0.000 | 0.0071 |
| VASP | r2scan+rvv10 (spin) | 500 | C4O8 | 17.268 | 4 | −101.83379 |  | 0.3835 |
| VASP | r2scan+rvv10 | 600 | C4O8 | 13.412 | 4 | −102.13508 | −0.073 | 0.0234 |
| VASP | r2scan+rvv10 | 600 | C4O8 | 13.446 | 4 | −102.13466 | −0.009 | 0.0006 |
| VASP | r2scan+rvv10 | 600 | C4O8 | 13.446 | 15 | −102.13500 | −0.185 | 0.0004 |
| VASP | r2scan+rvv10 (spin) | 500 | C4O8 | 14.733 | 6 | −102.00402 |  | 0.3249 |
| VASP | r2scan+rvv10 | 600 | C4O8 | 13.441 | 4 | −102.13432 | −0.038 | 0.0099 |
| VASP | r2scan+rvv10 | 600 | C4O8 | 13.441 | 15 | −102.13514 | −0.208 | 0.0097 |
| VASP | r2scan+rvv10 (spin) | 500 | C2O4 | 14.759 | 18 | −50.96311 |  | 0.3321 |
| VASP | r2scan+rvv10 | 600 | C2O4 | 13.429 | 15 | −51.01568 | −0.078 | 0.0307 |
| VASP | r2scan+rvv10 | 600 | C2O4 | 13.429 | 60 | −51.01582 | −0.232 | 0.0301 |
| VASP | r2scan+rvv10 (spin) | 500 | Sr4C4O12 | 12.900 | 10 | −236.97039 |  | 0.2003 |
| VASP | r2scan+rvv10 | 600 | Sr4C4O12 | 12.672 | 8 | −237.03718 | 0.018 | 0.0065 |
| VASP | r2scan+rvv10 | 600 | Sr4C4O12 | 12.672 | 24 | −237.03838 | −0.060 | 0.0082 |
| VASP | r2scan+rvv10 (spin) | 500 | Sr1Ti1O3 | 11.953 | 10 | −69.40312 |  | 0.0000 |
| VASP | r2scan+rvv10 | 600 | Sr1Ti1O3 | 11.838 | 8 | −69.41025 | 0.042 | 0.0000 |
| VASP | r2scan+rvv10 | 600 | Sr1Ti1O3 | 11.838 | 28 | −69.42068 | −0.004 | 0.0000 |
